# A search for the whole electrode reaction for F1-3: K4TlSb6AuO18

Its self-consistent runs, the preliminary ones and those for corrections included. Energies and band edges depend on the cutoff and k-points, and different programs and functionals share no zero
| Program | Functional | Cutoff (eV) | Cell | Å³/atom | k-points | Energy (eV) | Pressure (GPa) | Largest force (eV/Å) |
| --- | --- | --- | --- | --- | --- | --- | --- | --- |
| VASP | r2scan+rvv10 (spin) | 500 | K2Sb10O26 | 13.187 | 7 | −481.03727 |  | 0.1068 |
| VASP | r2scan+rvv10 | 600 | K2Sb10O26 | 13.043 | 5 | −481.06707 | 0.139 | 0.0294 |
| VASP | r2scan+rvv10 | 600 | K2Sb10O26 | 13.043 | 22 | −481.07712 | 0.081 | 0.0222 |
| VASP | r2scan+rvv10 (spin) | 500 | K12Sb12O36 | 14.912 | 4 | −719.39823 |  | 0.0498 |
| VASP | r2scan+rvv10 | 600 | K12Sb12O36 | 14.719 | 2 | −719.47299 | 0.038 | 0.0077 |
| VASP | r2scan+rvv10 | 600 | K12Sb12O36 | 14.719 | 6 | −719.48760 | −0.102 | 0.0049 |
| VASP | r2scan+rvv10 (spin) | 500 | Tl4Sb4O16 | 12.644 | 8 | −435.24542 |  | 0.0971 |
| VASP | r2scan+rvv10 | 600 | Tl4Sb4O16 | 12.521 | 8 | −435.26666 | 0.024 | 0.0085 |
| VASP | r2scan+rvv10 | 600 | Tl4Sb4O16 | 12.521 | 25 | −435.28038 | 0.050 | 0.0083 |
| VASP | r2scan+rvv10 (spin) | 500 | Tl2Sb2O6 | 18.069 | 8 | −204.62091 |  | 0.0563 |
| VASP | r2scan+rvv10 | 600 | Tl2Sb2O6 | 17.314 | 5 | −204.64826 | 0.075 | 0.0045 |
| VASP | r2scan+rvv10 | 600 | Tl2Sb2O6 | 17.314 | 35 | −204.64889 | 0.050 | 0.0059 |
| VASP | r2scan+rvv10 (spin) | 500 | Li3Au1 | 15.498 | 8 | −63.04954 |  | 0.0000 |
| VASP | r2scan+rvv10 | 600 | Li3Au1 | 15.122 | 10 | −63.08870 | 0.014 | 0.0000 |
| VASP | r2scan+rvv10 | 600 | Li3Au1 | 15.122 | 72 | −63.06380 | −0.080 | 0.0000 |
| VASP | r2scan+rvv10 (spin) | 500 | Li2O1 | 7.961 | 16 | −19.90133 |  | 0.0000 |
| VASP | r2scan+rvv10 | 600 | Li2O1 | 7.968 | 10 | −19.90801 | 0.002 | 0.0000 |
| VASP | r2scan+rvv10 | 600 | Li2O1 | 7.968 | 35 | −19.90823 | 0.003 | 0.0000 |
| VASP | r2scan+rvv10 (spin) | 500 | Li6Sb2 | 19.622 | 8 | −80.78822 |  | 0.0083 |
| VASP | r2scan+rvv10 | 600 | Li6Sb2 | 19.623 | 8 | −80.82006 | 0.003 | 0.0025 |
| VASP | r2scan+rvv10 | 600 | Li6Sb2 | 19.623 | 24 | −80.86803 | −0.197 | 0.0038 |
| VASP | r2scan+rvv10 (spin) | 500 | Li26Tl6 | 18.381 | 3 | −428.03733 |  | 0.1076 |
| VASP | r2scan+rvv10 | 600 | Li26Tl6 | 18.016 | 3 | −428.42109 | 0.024 | 0.0071 |
| VASP | r2scan+rvv10 | 600 | Li26Tl6 | 18.016 | 10 | −428.09430 | −0.121 | 0.0305 |
| VASP | r2scan+rvv10 (spin) | 500 | K1 | 78.046 | 8 | −8.09404 |  | 0.0000 |
| VASP | r2scan+rvv10 (spin) | 600 | K1 | 74.975 | 16 | −8.14688 | 0.007 | 0.0000 |
| VASP | r2scan+rvv10 (spin) | 600 | K1 | 75.104 | 16 | −8.14689 | 0.002 | 0.0000 |
| VASP | r2scan+rvv10 | 600 | K1 | 74.975 | 56 | −8.15328 | −0.002 | 0.0000 |
| VASP | r2scan+rvv10 (spin) | 500 | Li5Au2 | 15.244 | 18 | −121.87519 |  | 0.0355 |
| VASP | r2scan+rvv10 | 600 | Li5Au2 | 15.053 | 23 | −121.94697 | −0.045 | 0.0114 |
| VASP | r2scan+rvv10 | 600 | Li5Au2 | 15.053 | 134 | −121.90427 | −0.084 | 0.0277 |
| VASP | r2scan+rvv10 (spin) | 500 | Li3Tl1 | 18.099 | 8 | −65.79491 |  | 0.0000 |
| VASP | r2scan+rvv10 (spin) | 600 | Li3Tl1 | 18.145 | 10 | −65.77781 | 0.000 | 0.0000 |
| VASP | r2scan+rvv10 (spin) | 600 | Li3Tl1 | 18.147 | 10 | −65.77781 | −0.007 | 0.0000 |
| VASP | r2scan+rvv10 | 600 | Li3Tl1 | 18.145 | 72 | −65.81104 | −0.149 | 0.0000 |
| VASP | r2scan+rvv10 (spin) | 500 | K2Li4Sb2 | 27.147 | 10 | −88.68392 |  | 0.0450 |
| VASP | r2scan+rvv10 | 600 | K2Li4Sb2 | 27.006 | 9 | −88.70188 | 0.001 | 0.0126 |
| VASP | r2scan+rvv10 | 600 | K2Li4Sb2 | 27.006 | 30 | −88.71442 | −0.016 | 0.0281 |
